# A search for the first reaction for F1-1: Mg2SbP3O12

Its self-consistent runs, the preliminary ones and those for corrections included. Energies and band edges depend on the cutoff and k-points, and different programs and functionals share no zero
| Program | Functional | Cutoff (eV) | Cell | Å³/atom | k-points | Energy (eV) | Pressure (GPa) | Largest force (eV/Å) |
| --- | --- | --- | --- | --- | --- | --- | --- | --- |
| VASP | r2scan+rvv10 (spin) | 500 | Mg8P8O28 | 10.971 | 6 | −388.60160 |  | 0.1487 |
| VASP | r2scan+rvv10 | 600 | Mg8P8O28 | 10.720 | 4 | −388.78906 | 0.082 | 0.0201 |
| VASP | r2scan+rvv10 | 600 | Mg8P8O28 | 10.720 | 20 | −388.79124 | 0.060 | 0.0216 |
| VASP | r2scan+rvv10 (spin) | 500 | Sb2P2O10 | 12.502 | 12 | −153.68007 |  | 0.0448 |
| VASP | r2scan+rvv10 | 600 | Sb2P2O10 | 12.291 | 10 | −153.72319 | 0.168 | 0.0163 |
| VASP | r2scan+rvv10 | 600 | Sb2P2O10 | 12.291 | 44 | −153.72470 | 0.151 | 0.0181 |
| VASP | r2scan+rvv10 (spin) | 500 | Mg4O8 | 9.434 | 8 | −85.56784 |  | 0.1088 |
| VASP | r2scan+rvv10 | 600 | Mg4O8 | 9.289 | 6 | −85.58660 | 0.085 | 0.0065 |
| VASP | r2scan+rvv10 | 600 | Mg4O8 | 9.289 | 22 | −85.58614 | 0.089 | 0.0067 |
| VASP | r2scan+rvv10 (spin) | 500 | Mg1O1 | 9.263 | 16 | −15.89598 |  | 0.0000 |
| VASP | r2scan+rvv10 | 600 | Mg1O1 | 9.173 | 16 | −15.89379 | 0.041 | 0.0000 |
| VASP | r2scan+rvv10 | 600 | Mg1O1 | 9.173 | 47 | −15.89402 | 0.042 | 0.0000 |
| VASP | r2scan+rvv10 (spin) | 500 | Mg12O12 | 9.341 | 7 | −189.66485 |  | 0.0317 |
| VASP | r2scan+rvv10 | 600 | Mg12O12 | 9.227 | 6 | −189.64492 | 0.024 | 0.0032 |
| VASP | r2scan+rvv10 | 600 | Mg12O12 | 9.227 | 14 | −189.64770 | 0.016 | 0.0028 |
| VASP | r2scan+rvv10 (spin) | 500 | Mg8O8 | 9.372 | 8 | −126.07959 |  | 0.0653 |
| VASP | r2scan+rvv10 | 600 | Mg8O8 | 9.251 | 8 | −126.07333 | 0.035 | 0.0068 |
| VASP | r2scan+rvv10 | 600 | Mg8O8 | 9.251 | 21 | −126.07379 | 0.041 | 0.0067 |
| VASP | r2scan+rvv10 (spin) | 500 | Mg2Sb4O12 | 11.262 | 9 | −214.78858 |  | 0.0418 |
| VASP | r2scan+rvv10 | 600 | Mg2Sb4O12 | 11.149 | 6 | −214.80941 | −0.001 | 0.0059 |
| VASP | r2scan+rvv10 | 600 | Mg2Sb4O12 | 11.149 | 18 | −214.81546 | 0.044 | 0.0054 |
| VASP | r2scan+rvv10 (spin) | 500 | Mg2P2O7 | 10.669 | 17 | −97.13183 |  | 0.0728 |
| VASP | r2scan+rvv10 | 600 | Mg2P2O7 | 10.519 | 10 | −97.16400 | 0.011 | 0.0073 |
| VASP | r2scan+rvv10 | 600 | Mg2P2O7 | 10.519 | 63 | −97.16428 | 0.013 | 0.0072 |
